# A search for the first reaction for F1-1: Sr3Y13Al4

Its self-consistent runs, the preliminary ones and those for corrections included. Energies and band edges depend on the cutoff and k-points, and different programs and functionals share no zero
| Program | Functional | Cutoff (eV) | Cell | Å³/atom | k-points | Energy (eV) | Pressure (GPa) | Largest force (eV/Å) |
| --- | --- | --- | --- | --- | --- | --- | --- | --- |
| VASP | r2scan+rvv10 (spin) | 500 | Y8Al4 | 26.676 | 8 | −191.36931 |  | 0.1044 |
| VASP | r2scan+rvv10 (spin) | 600 | Y8Al4 | 26.540 | 12 | −191.39162 | 0.021 | 0.0044 |
| VASP | r2scan+rvv10 (spin) | 600 | Y8Al4 | 26.539 | 12 | −191.39160 | 0.024 | 0.0054 |
| VASP | r2scan+rvv10 (spin) | 500 | Y8Al4 | 26.540 | 24 | −191.37496 |  | 0.0100 |
| VASP | r2scan+rvv10 | 500 | Y8Al4 | 26.540 | 24 | −191.37496 |  | 0.0094 |
| VASP | r2scan+rvv10 | 600 | Y8Al4 | 26.540 | 36 | −191.38291 | −0.038 | 0.0155 |
| VASP | r2scan+rvv10 | 600 | C1O2 | 650.000 | 1 | −25.19194 | −0.000 | 0.0065 |
| VASP | r2scan+rvv10 | 600 | C1O2 | 650.000 | 1 | −25.19194 | −0.000 | 0.0066 |
| VASP | r2scan+rvv10 (spin) | 500 | C4O8 | 17.268 | 4 | −101.83379 |  | 0.3835 |
| VASP | r2scan+rvv10 | 600 | C4O8 | 13.412 | 4 | −102.13509 | −0.075 | 0.0238 |
| VASP | r2scan+rvv10 | 600 | C4O8 | 13.446 | 4 | −102.13466 | −0.008 | 0.0006 |
| VASP | r2scan+rvv10 | 600 | C4O8 | 13.446 | 15 | −102.13500 | −0.185 | 0.0004 |
| VASP | r2scan+rvv10 (spin) | 500 | C4O8 | 14.733 | 6 | −102.00402 |  | 0.3249 |
| VASP | r2scan+rvv10 | 600 | C4O8 | 13.441 | 4 | −102.13432 | −0.038 | 0.0099 |
| VASP | r2scan+rvv10 | 600 | C4O8 | 13.441 | 15 | −102.13514 | −0.208 | 0.0097 |
| VASP | r2scan+rvv10 (spin) | 500 | C2O4 | 14.759 | 18 | −50.96311 |  | 0.3321 |
| VASP | r2scan+rvv10 | 600 | C2O4 | 13.429 | 15 | −51.01568 | −0.078 | 0.0307 |
| VASP | r2scan+rvv10 | 600 | C2O4 | 13.429 | 60 | −51.01582 | −0.232 | 0.0301 |
| VASP | r2scan+rvv10 (spin) | 500 | Y16O24 | 14.932 | 3 | −616.49369 |  | 0.0348 |
| VASP | r2scan+rvv10 | 600 | Y16O24 | 14.838 | 3 | −616.45415 | 0.051 | 0.0032 |
| VASP | r2scan+rvv10 | 600 | Y16O24 | 14.838 | 7 | −616.45498 | 0.046 | 0.0033 |
| VASP | r2scan+rvv10 (spin) | 500 | Y6Al2C1O1 | 22.327 | 4 | −160.16838 |  | 0.2350 |
| VASP | r2scan+rvv10 | 600 | Y6Al2C1O1 | 21.957 | 8 | −160.08629 | −0.005 | 0.0201 |
| VASP | r2scan+rvv10 (spin) | 500 | Y6Al2C1O1 | 21.957 | 10 | −160.15621 |  | 0.0108 |
| VASP | r2scan+rvv10 | 500 | Y6Al2C1O1 | 21.957 | 10 | −160.15621 |  | 0.0117 |
| VASP | r2scan+rvv10 | 600 | Y6Al2C1O1 | 21.957 | 16 | −160.13750 | −0.034 | 0.0162 |
| VASP | r2scan+rvv10 (spin) | 500 | Y3Al1C1 | 23.334 | 8 | −79.49331 |  | 0.0000 |
| VASP | r2scan+rvv10 | 600 | Y3Al1C1 | 23.211 | 10 | −79.47740 | −0.011 | 0.0000 |
| VASP | r2scan+rvv10 (spin) | 500 | Y3Al1C1 | 23.211 | 19 | −79.48193 |  | 0.0000 |
| VASP | r2scan+rvv10 | 500 | Y3Al1C1 | 23.211 | 19 | −79.48193 |  | 0.0000 |
| VASP | r2scan+rvv10 | 600 | Y3Al1C1 | 23.211 | 28 | −79.48949 | −0.034 | 0.0000 |
